# Tests for magnetic moments: RbMgAuBr4

The nominal charges in RbMgAuBr4 are Rb +1, Mg +2, Au +1 and Br -1.

Our DFT code, spin-polarised r²SCAN, polymorph S1, seeded moments: parallel (some lines and columns)
Crystal: 28 atoms, lattice volume = 838.031 Å³
Starting moments: Σ|m| = 28 μB on 28 of 28 sites
SCF iter   1: F=-118188.901715 eV  dr2=1.44e1  M=0.000 μB ∫|m|=2.125 μB
SCF iter   2: F=-118191.880334 eV  dr2=7.12e0  M=0.000 μB ∫|m|=1.524 μB
SCF iter   9: F=-118194.605074 eV  dr2=2.66e-5  M=0.000 μB ∫|m|=0.088 μB
SCF iter  17: F=-118194.605345 eV  dr2=3.71e-11  M=0.000 μB ∫|m|=0.000 μB
SCF converged after 17 iterations
Magnetization: 0.0000 μB (132.0000 up, 132.0000 down)
Absolute magnetization: 0.0000 μB (∫|ρ↑−ρ↓|, with the PAW one-centre terms)
E sigma→0 (E₀):  -118194.605345 eV

Our DFT code, spin-polarised r²SCAN, polymorph S1, seeded moments: opposed 1 (some lines and columns)
Crystal: 28 atoms, lattice volume = 838.031 Å³
Starting moments: Σ|m| = 28 μB on 28 of 28 sites
SCF iter   1: F=-118188.501190 eV  dr2=1.46e1  M=0.000 μB ∫|m|=2.517 μB
SCF iter   2: F=-118191.749563 eV  dr2=7.10e0  M=0.000 μB ∫|m|=1.965 μB
SCF iter   9: F=-118194.604867 eV  dr2=1.99e-5  M=0.000 μB ∫|m|=0.102 μB
SCF iter  17: F=-118194.605345 eV  dr2=4.91e-11  M=0.000 μB ∫|m|=0.000 μB
SCF converged after 17 iterations
Magnetization: 0.0000 μB (132.0000 up, 132.0000 down)
Absolute magnetization: 0.0000 μB (∫|ρ↑−ρ↓|, with the PAW one-centre terms)
E sigma→0 (E₀):  -118194.605345 eV

Our DFT code, spin-polarised r²SCAN, polymorph S1, seeded moments: opposed 2 (some lines and columns)
Crystal: 28 atoms, lattice volume = 838.031 Å³
Starting moments: Σ|m| = 28 μB on 28 of 28 sites
SCF iter   1: F=-118188.526357 eV  dr2=1.46e1  M=0.000 μB ∫|m|=2.516 μB
SCF iter   2: F=-118191.741707 eV  dr2=7.12e0  M=0.000 μB ∫|m|=1.945 μB
SCF iter   9: F=-118194.604848 eV  dr2=2.08e-5  M=0.000 μB ∫|m|=0.107 μB
SCF iter  17: F=-118194.605345 eV  dr2=3.91e-11  M=0.000 μB ∫|m|=0.000 μB
SCF converged after 17 iterations
Magnetization: 0.0000 μB (132.0000 up, 132.0000 down)
Absolute magnetization: 0.0000 μB (∫|ρ↑−ρ↓|, with the PAW one-centre terms)
E sigma→0 (E₀):  -118194.605345 eV

Our DFT code, spin-polarised r²SCAN, polymorph S167, seeded moments: parallel (some lines and columns)
Crystal: 14 atoms, lattice volume = 432.915 Å³
Starting moments: Σ|m| = 14 μB on 14 of 14 sites
SCF iter   1: F=-59094.253138 eV  dr2=7.19e0  M=0.000 μB ∫|m|=1.073 μB
SCF iter   2: F=-59095.815023 eV  dr2=3.54e0  M=0.000 μB ∫|m|=0.768 μB
SCF iter   9: F=-59097.166856 eV  dr2=1.01e-5  M=0.000 μB ∫|m|=0.044 μB
SCF iter  17: F=-59097.166990 eV  dr2=1.22e-11  M=0.000 μB ∫|m|=0.000 μB
SCF converged after 17 iterations
Magnetization: 0.0000 μB (66.0000 up, 66.0000 down)
Absolute magnetization: 0.0000 μB (∫|ρ↑−ρ↓|, with the PAW one-centre terms)
E sigma→0 (E₀):  -59097.166990 eV

Our DFT code, spin-polarised r²SCAN, polymorph S167, seeded moments: opposed 1 (some lines and columns)
Crystal: 14 atoms, lattice volume = 432.915 Å³
Starting moments: Σ|m| = 14 μB on 14 of 14 sites
SCF iter   1: F=-59094.121716 eV  dr2=7.20e0  M=0.000 μB ∫|m|=1.307 μB
SCF iter   2: F=-59095.751735 eV  dr2=3.53e0  M=0.000 μB ∫|m|=1.017 μB
SCF iter   9: F=-59097.166738 eV  dr2=7.28e-6  M=0.000 μB ∫|m|=0.052 μB
SCF iter  17: F=-59097.166990 eV  dr2=1.62e-11  M=0.000 μB ∫|m|=0.000 μB
SCF converged after 17 iterations
Magnetization: 0.0000 μB (66.0000 up, 66.0000 down)
Absolute magnetization: 0.0000 μB (∫|ρ↑−ρ↓|, with the PAW one-centre terms)
E sigma→0 (E₀):  -59097.166990 eV

Our DFT code, spin-polarised r²SCAN, polymorph S167, seeded moments: opposed 2 (some lines and columns)
Crystal: 14 atoms, lattice volume = 432.915 Å³
Starting moments: Σ|m| = 14 μB on 14 of 14 sites
SCF iter   1: F=-59094.136635 eV  dr2=7.20e0  M=0.000 μB ∫|m|=1.254 μB
SCF iter   2: F=-59095.759985 eV  dr2=3.53e0  M=0.000 μB ∫|m|=0.967 μB
SCF iter   9: F=-59097.166728 eV  dr2=7.29e-6  M=0.000 μB ∫|m|=0.056 μB
SCF iter  17: F=-59097.166990 eV  dr2=9.64e-12  M=0.000 μB ∫|m|=0.000 μB
SCF converged after 17 iterations
Magnetization: 0.0000 μB (66.0000 up, 66.0000 down)
Absolute magnetization: 0.0000 μB (∫|ρ↑−ρ↓|, with the PAW one-centre terms)
E sigma→0 (E₀):  -59097.166990 eV

Our DFT code, spin-polarised r²SCAN, polymorph S10, seeded moments: parallel (some lines and columns)
Crystal: 14 atoms, lattice volume = 430.470 Å³
Starting moments: Σ|m| = 14 μB on 14 of 14 sites
SCF iter   1: F=-59094.533067 eV  dr2=7.05e0  M=0.000 μB ∫|m|=1.059 μB
SCF iter   2: F=-59095.993243 eV  dr2=3.47e0  M=0.000 μB ∫|m|=0.761 μB
SCF iter   9: F=-59097.281379 eV  dr2=1.64e-5  M=0.000 μB ∫|m|=0.044 μB
SCF iter  17: F=-59097.281515 eV  dr2=2.98e-11  M=0.000 μB ∫|m|=0.000 μB
SCF converged after 17 iterations
Magnetization: 0.0000 μB (66.0000 up, 66.0000 down)
Absolute magnetization: 0.0000 μB (∫|ρ↑−ρ↓|, with the PAW one-centre terms)
E sigma→0 (E₀):  -59097.281515 eV

Our DFT code, spin-polarised r²SCAN, polymorph S10, seeded moments: opposed 1 (some lines and columns)
Crystal: 14 atoms, lattice volume = 430.470 Å³
Starting moments: Σ|m| = 14 μB on 14 of 14 sites
SCF iter   1: F=-59094.351796 eV  dr2=7.10e0  M=0.000 μB ∫|m|=1.323 μB
SCF iter   2: F=-59095.915351 eV  dr2=3.46e0  M=0.000 μB ∫|m|=1.033 μB
SCF iter   9: F=-59097.281264 eV  dr2=1.11e-5  M=0.000 μB ∫|m|=0.051 μB
SCF iter  17: F=-59097.281515 eV  dr2=2.24e-11  M=0.000 μB ∫|m|=0.000 μB
SCF converged after 17 iterations
Magnetization: 0.0000 μB (66.0000 up, 66.0000 down)
Absolute magnetization: 0.0000 μB (∫|ρ↑−ρ↓|, with the PAW one-centre terms)
E sigma→0 (E₀):  -59097.281515 eV

Our DFT code, spin-polarised r²SCAN, polymorph S10, seeded moments: opposed 2 (some lines and columns)
Crystal: 14 atoms, lattice volume = 430.470 Å³
Starting moments: Σ|m| = 14 μB on 14 of 14 sites
SCF iter   1: F=-59094.380517 eV  dr2=7.09e0  M=0.000 μB ∫|m|=1.235 μB
SCF iter   2: F=-59095.925708 eV  dr2=3.47e0  M=0.000 μB ∫|m|=0.959 μB
SCF iter   9: F=-59097.281257 eV  dr2=1.27e-5  M=0.000 μB ∫|m|=0.055 μB
SCF iter  17: F=-59097.281515 eV  dr2=2.63e-11  M=0.000 μB ∫|m|=0.000 μB
SCF converged after 17 iterations
Magnetization: 0.0000 μB (66.0000 up, 66.0000 down)
Absolute magnetization: 0.0000 μB (∫|ρ↑−ρ↓|, with the PAW one-centre terms)
E sigma→0 (E₀):  -59097.281515 eV

Our DFT code, spin-polarised r²SCAN, polymorph S2, seeded moments: parallel (some lines and columns)
Crystal: 56 atoms, lattice volume = 1664.642 Å³
Starting moments: Σ|m| = 56 μB on 56 of 56 sites
SCF iter   1: F=-236377.067936 eV  dr2=2.98e1  M=0.000 μB ∫|m|=4.255 μB
SCF iter   2: F=-236383.619148 eV  dr2=1.44e1  M=0.000 μB ∫|m|=3.046 μB
SCF iter   9: F=-236389.161900 eV  dr2=4.39e-5  M=0.000 μB ∫|m|=0.175 μB
SCF iter  17: F=-236389.162431 eV  dr2=1.11e-10  M=0.000 μB ∫|m|=0.000 μB
SCF converged after 17 iterations
Magnetization: 0.0000 μB (264.0000 up, 264.0000 down)
Absolute magnetization: 0.0000 μB (∫|ρ↑−ρ↓|, with the PAW one-centre terms)
E sigma→0 (E₀):  -236389.162431 eV

Our DFT code, spin-polarised r²SCAN, polymorph S2, seeded moments: opposed 1 (some lines and columns)
Crystal: 56 atoms, lattice volume = 1664.642 Å³
Starting moments: Σ|m| = 56 μB on 56 of 56 sites
SCF iter   1: F=-236376.566386 eV  dr2=2.99e1  M=0.000 μB ∫|m|=5.017 μB
SCF iter   2: F=-236383.413059 eV  dr2=1.43e1  M=0.000 μB ∫|m|=3.886 μB
SCF iter   9: F=-236389.161459 eV  dr2=4.00e-5  M=0.000 μB ∫|m|=0.208 μB
SCF iter  17: F=-236389.162431 eV  dr2=1.39e-10  M=0.000 μB ∫|m|=0.000 μB
SCF converged after 17 iterations
Magnetization: 0.0000 μB (264.0000 up, 264.0000 down)
Absolute magnetization: 0.0001 μB (∫|ρ↑−ρ↓|, with the PAW one-centre terms)
E sigma→0 (E₀):  -236389.162431 eV

Our DFT code, spin-polarised r²SCAN, polymorph S2, seeded moments: opposed 2 (some lines and columns)
Crystal: 56 atoms, lattice volume = 1664.642 Å³
Starting moments: Σ|m| = 56 μB on 56 of 56 sites
SCF iter   1: F=-236376.613297 eV  dr2=2.98e1  M=0.000 μB ∫|m|=5.014 μB
SCF iter   2: F=-236383.367418 eV  dr2=1.44e1  M=0.000 μB ∫|m|=3.861 μB
SCF iter   9: F=-236389.161428 eV  dr2=4.61e-5  M=0.000 μB ∫|m|=0.217 μB
SCF iter  17: F=-236389.162431 eV  dr2=1.54e-10  M=0.000 μB ∫|m|=0.000 μB
SCF converged after 17 iterations
Magnetization: 0.0000 μB (264.0000 up, 264.0000 down)
Absolute magnetization: 0.0001 μB (∫|ρ↑−ρ↓|, with the PAW one-centre terms)
E sigma→0 (E₀):  -236389.162431 eV

Our DFT code, spin-polarised r²SCAN, polymorph S244, seeded moments: parallel (some lines and columns)
Crystal: 28 atoms, lattice volume = 875.450 Å³
Starting moments: Σ|m| = 28 μB on 28 of 28 sites
SCF iter   1: F=-118188.531219 eV  dr2=1.43e1  M=0.000 μB ∫|m|=2.158 μB
SCF iter   2: F=-118191.621928 eV  dr2=7.04e0  M=0.000 μB ∫|m|=1.543 μB
SCF iter   9: F=-118194.287569 eV  dr2=2.19e-5  M=0.000 μB ∫|m|=0.090 μB
SCF iter  17: F=-118194.287847 eV  dr2=1.79e-11  M=0.000 μB ∫|m|=0.000 μB
SCF converged after 17 iterations
Magnetization: 0.0000 μB (132.0000 up, 132.0000 down)
Absolute magnetization: 0.0000 μB (∫|ρ↑−ρ↓|, with the PAW one-centre terms)
E sigma→0 (E₀):  -118194.287847 eV

Our DFT code, spin-polarised r²SCAN, polymorph S244, seeded moments: opposed 1 (some lines and columns)
Crystal: 28 atoms, lattice volume = 875.450 Å³
Starting moments: Σ|m| = 28 μB on 28 of 28 sites
SCF iter   1: F=-118188.253990 eV  dr2=1.43e1  M=0.000 μB ∫|m|=2.506 μB
SCF iter   2: F=-118191.488123 eV  dr2=7.04e0  M=0.000 μB ∫|m|=1.947 μB
SCF iter   9: F=-118194.287366 eV  dr2=1.56e-5  M=0.000 μB ∫|m|=0.102 μB
SCF iter  17: F=-118194.287847 eV  dr2=2.78e-11  M=0.000 μB ∫|m|=0.000 μB
SCF converged after 17 iterations
Magnetization: 0.0000 μB (132.0000 up, 132.0000 down)
Absolute magnetization: 0.0000 μB (∫|ρ↑−ρ↓|, with the PAW one-centre terms)
E sigma→0 (E₀):  -118194.287847 eV

Our DFT code, spin-polarised r²SCAN, polymorph S244, seeded moments: opposed 2 (some lines and columns)
Crystal: 28 atoms, lattice volume = 875.450 Å³
Starting moments: Σ|m| = 28 μB on 28 of 28 sites
SCF iter   1: F=-118188.280063 eV  dr2=1.43e1  M=0.000 μB ∫|m|=2.411 μB
SCF iter   2: F=-118191.522815 eV  dr2=7.02e0  M=0.000 μB ∫|m|=1.855 μB
SCF iter   9: F=-118194.287363 eV  dr2=1.49e-5  M=0.000 μB ∫|m|=0.107 μB
SCF iter  17: F=-118194.287847 eV  dr2=2.02e-11  M=0.000 μB ∫|m|=0.000 μB
SCF converged after 17 iterations
Magnetization: 0.0000 μB (132.0000 up, 132.0000 down)
Absolute magnetization: 0.0000 μB (∫|ρ↑−ρ↓|, with the PAW one-centre terms)
E sigma→0 (E₀):  -118194.287847 eV

Our DFT code, spin-polarised r²SCAN, polymorph S4, seeded moments: parallel (some lines and columns)
Crystal: 56 atoms, lattice volume = 1683.256 Å³
Starting moments: Σ|m| = 56 μB on 56 of 56 sites
SCF iter   1: F=-236375.925551 eV  dr2=3.18e1  M=0.000 μB ∫|m|=4.272 μB
SCF iter   2: F=-236383.136374 eV  dr2=1.54e1  M=0.000 μB ∫|m|=3.056 μB
SCF iter   9: F=-236389.258547 eV  dr2=4.98e-5  M=0.000 μB ∫|m|=0.180 μB
SCF iter  17: F=-236389.259110 eV  dr2=2.90e-10  M=0.000 μB ∫|m|=0.000 μB
SCF converged after 17 iterations
Magnetization: 0.0000 μB (264.0000 up, 264.0000 down)
Absolute magnetization: 0.0001 μB (∫|ρ↑−ρ↓|, with the PAW one-centre terms)
E sigma→0 (E₀):  -236389.259110 eV

Our DFT code, spin-polarised r²SCAN, polymorph S4, seeded moments: opposed 1 (some lines and columns)
Crystal: 56 atoms, lattice volume = 1683.256 Å³
Starting moments: Σ|m| = 56 μB on 56 of 56 sites
SCF iter   1: F=-236375.196742 eV  dr2=3.20e1  M=0.000 μB ∫|m|=5.020 μB
SCF iter   2: F=-236382.849522 eV  dr2=1.54e1  M=0.000 μB ∫|m|=3.893 μB
SCF iter   9: F=-236389.258133 eV  dr2=4.23e-5  M=0.000 μB ∫|m|=0.210 μB
SCF iter  17: F=-236389.259110 eV  dr2=1.82e-10  M=0.000 μB ∫|m|=0.000 μB
SCF converged after 17 iterations
Magnetization: 0.0000 μB (264.0000 up, 264.0000 down)
Absolute magnetization: 0.0001 μB (∫|ρ↑−ρ↓|, with the PAW one-centre terms)
E sigma→0 (E₀):  -236389.259110 eV

Our DFT code, spin-polarised r²SCAN, polymorph S4, seeded moments: opposed 2 (some lines and columns)
Crystal: 56 atoms, lattice volume = 1683.256 Å³
Starting moments: Σ|m| = 56 μB on 56 of 56 sites
SCF iter   1: F=-236375.267366 eV  dr2=3.20e1  M=0.000 μB ∫|m|=4.897 μB
SCF iter   2: F=-236382.887959 eV  dr2=1.54e1  M=0.000 μB ∫|m|=3.775 μB
SCF iter   9: F=-236389.258140 eV  dr2=4.24e-5  M=0.000 μB ∫|m|=0.215 μB
SCF iter  17: F=-236389.259110 eV  dr2=1.84e-10  M=0.000 μB ∫|m|=0.000 μB
SCF converged after 17 iterations
Magnetization: 0.0000 μB (264.0000 up, 264.0000 down)
Absolute magnetization: 0.0001 μB (∫|ρ↑−ρ↓|, with the PAW one-centre terms)
E sigma→0 (E₀):  -236389.259110 eV

Our DFT code, spin-polarised r²SCAN, polymorph S5, seeded moments: parallel (some lines and columns)
Crystal: 56 atoms, lattice volume = 1676.508 Å³
Starting moments: Σ|m| = 56 μB on 56 of 56 sites
SCF iter   1: F=-236376.482636 eV  dr2=3.09e1  M=0.000 μB ∫|m|=4.184 μB
SCF iter   2: F=-236383.420139 eV  dr2=1.48e1  M=0.000 μB ∫|m|=3.034 μB
SCF iter   9: F=-236389.181571 eV  dr2=6.04e-5  M=0.000 μB ∫|m|=0.177 μB
SCF iter  17: F=-236389.182116 eV  dr2=2.75e-10  M=0.000 μB ∫|m|=0.000 μB
SCF converged after 17 iterations
Magnetization: 0.0000 μB (264.0000 up, 264.0000 down)
Absolute magnetization: 0.0001 μB (∫|ρ↑−ρ↓|, with the PAW one-centre terms)
E sigma→0 (E₀):  -236389.182116 eV

Our DFT code, spin-polarised r²SCAN, polymorph S5, seeded moments: opposed 1 (some lines and columns)
Crystal: 56 atoms, lattice volume = 1676.508 Å³
Starting moments: Σ|m| = 56 μB on 56 of 56 sites
SCF iter   1: F=-236375.822532 eV  dr2=3.11e1  M=0.000 μB ∫|m|=5.114 μB
SCF iter   2: F=-236383.122905 eV  dr2=1.48e1  M=0.000 μB ∫|m|=3.967 μB
SCF iter   9: F=-236389.181118 eV  dr2=6.20e-5  M=0.000 μB ∫|m|=0.210 μB
SCF iter  17: F=-236389.182116 eV  dr2=3.44e-10  M=0.000 μB ∫|m|=0.000 μB
SCF converged after 17 iterations
Magnetization: 0.0000 μB (264.0000 up, 264.0000 down)
Absolute magnetization: 0.0001 μB (∫|ρ↑−ρ↓|, with the PAW one-centre terms)
E sigma→0 (E₀):  -236389.182116 eV

Our DFT code, spin-polarised r²SCAN, polymorph S5, seeded moments: opposed 2 (some lines and columns)
Crystal: 56 atoms, lattice volume = 1676.508 Å³
Starting moments: Σ|m| = 56 μB on 56 of 56 sites
SCF iter   1: F=-236375.911376 eV  dr2=3.11e1  M=0.000 μB ∫|m|=4.989 μB
SCF iter   2: F=-236383.252303 eV  dr2=1.48e1  M=0.000 μB ∫|m|=3.817 μB
SCF iter   9: F=-236389.181147 eV  dr2=5.58e-5  M=0.000 μB ∫|m|=0.213 μB
SCF iter  17: F=-236389.182116 eV  dr2=3.10e-10  M=0.000 μB ∫|m|=0.000 μB
SCF converged after 17 iterations
Magnetization: 0.0000 μB (264.0000 up, 264.0000 down)
Absolute magnetization: 0.0001 μB (∫|ρ↑−ρ↓|, with the PAW one-centre terms)
E sigma→0 (E₀):  -236389.182116 eV

Our DFT code, spin-polarised r²SCAN, polymorph S6, seeded moments: parallel (some lines and columns)
Crystal: 56 atoms, lattice volume = 1678.101 Å³
Starting moments: Σ|m| = 56 μB on 56 of 56 sites
SCF iter   1: F=-236376.668646 eV  dr2=3.03e1  M=0.000 μB ∫|m|=4.261 μB
SCF iter   2: F=-236383.376798 eV  dr2=1.47e1  M=0.000 μB ∫|m|=3.050 μB
SCF iter   9: F=-236389.105527 eV  dr2=6.18e-5  M=0.000 μB ∫|m|=0.178 μB
SCF iter  17: F=-236389.106079 eV  dr2=1.66e-10  M=0.000 μB ∫|m|=0.000 μB
SCF converged after 17 iterations
Magnetization: 0.0000 μB (264.0000 up, 264.0000 down)
Absolute magnetization: 0.0001 μB (∫|ρ↑−ρ↓|, with the PAW one-centre terms)
E sigma→0 (E₀):  -236389.106079 eV

Our DFT code, spin-polarised r²SCAN, polymorph S6, seeded moments: opposed 1 (some lines and columns)
Crystal: 56 atoms, lattice volume = 1678.101 Å³
Starting moments: Σ|m| = 56 μB on 56 of 56 sites
SCF iter   1: F=-236375.984730 eV  dr2=3.06e1  M=0.000 μB ∫|m|=5.026 μB
SCF iter   2: F=-236383.094684 eV  dr2=1.47e1  M=0.000 μB ∫|m|=3.892 μB
SCF iter   9: F=-236389.105099 eV  dr2=5.51e-5  M=0.000 μB ∫|m|=0.210 μB
SCF iter  17: F=-236389.106079 eV  dr2=1.89e-10  M=0.000 μB ∫|m|=0.000 μB
SCF converged after 17 iterations
Magnetization: 0.0000 μB (264.0000 up, 264.0000 down)
Absolute magnetization: 0.0001 μB (∫|ρ↑−ρ↓|, with the PAW one-centre terms)
E sigma→0 (E₀):  -236389.106079 eV

Our DFT code, spin-polarised r²SCAN, polymorph S6, seeded moments: opposed 2 (some lines and columns)
Crystal: 56 atoms, lattice volume = 1678.101 Å³
Starting moments: Σ|m| = 56 μB on 56 of 56 sites
SCF iter   1: F=-236376.015585 eV  dr2=3.06e1  M=0.000 μB ∫|m|=4.906 μB
SCF iter   2: F=-236383.126591 eV  dr2=1.47e1  M=0.000 μB ∫|m|=3.784 μB
SCF iter   9: F=-236389.105106 eV  dr2=5.41e-5  M=0.000 μB ∫|m|=0.213 μB
SCF iter  17: F=-236389.106079 eV  dr2=1.94e-10  M=0.000 μB ∫|m|=0.000 μB
SCF converged after 17 iterations
Magnetization: 0.0000 μB (264.0000 up, 264.0000 down)
Absolute magnetization: 0.0001 μB (∫|ρ↑−ρ↓|, with the PAW one-centre terms)
E sigma→0 (E₀):  -236389.106079 eV

Our DFT code, spin-polarised r²SCAN, polymorph S7, seeded moments: parallel (some lines and columns)
Crystal: 28 atoms, lattice volume = 837.554 Å³
Starting moments: Σ|m| = 28 μB on 28 of 28 sites
SCF iter   1: F=-118188.136497 eV  dr2=1.56e1  M=0.000 μB ∫|m|=2.136 μB
SCF iter   2: F=-118191.631556 eV  dr2=7.55e0  M=0.000 μB ∫|m|=1.518 μB
SCF iter   9: F=-118194.624196 eV  dr2=3.24e-5  M=0.000 μB ∫|m|=0.089 μB
SCF iter  17: F=-118194.624476 eV  dr2=1.13e-10  M=0.000 μB ∫|m|=0.000 μB
SCF converged after 17 iterations
Magnetization: 0.0000 μB (132.0000 up, 132.0000 down)
Absolute magnetization: 0.0000 μB (∫|ρ↑−ρ↓|, with the PAW one-centre terms)
E sigma→0 (E₀):  -118194.624476 eV

Our DFT code, spin-polarised r²SCAN, polymorph S7, seeded moments: opposed 1 (some lines and columns)
Crystal: 28 atoms, lattice volume = 837.554 Å³
Starting moments: Σ|m| = 28 μB on 28 of 28 sites
SCF iter   1: F=-118187.722587 eV  dr2=1.58e1  M=0.000 μB ∫|m|=2.515 μB
SCF iter   2: F=-118191.493973 eV  dr2=7.53e0  M=0.000 μB ∫|m|=1.957 μB
SCF iter   9: F=-118194.624004 eV  dr2=2.12e-5  M=0.000 μB ∫|m|=0.100 μB
SCF iter  17: F=-118194.624476 eV  dr2=1.29e-10  M=0.000 μB ∫|m|=0.000 μB
SCF converged after 17 iterations
Magnetization: 0.0000 μB (132.0000 up, 132.0000 down)
Absolute magnetization: 0.0000 μB (∫|ρ↑−ρ↓|, with the PAW one-centre terms)
E sigma→0 (E₀):  -118194.624476 eV

Our DFT code, spin-polarised r²SCAN, polymorph S7, seeded moments: opposed 2 (some lines and columns)
Crystal: 28 atoms, lattice volume = 837.554 Å³
Starting moments: Σ|m| = 28 μB on 28 of 28 sites
SCF iter   1: F=-118187.754243 eV  dr2=1.58e1  M=0.000 μB ∫|m|=2.497 μB
SCF iter   2: F=-118191.498100 eV  dr2=7.54e0  M=0.000 μB ∫|m|=1.923 μB
SCF iter   9: F=-118194.623963 eV  dr2=2.12e-5  M=0.000 μB ∫|m|=0.110 μB
SCF iter  17: F=-118194.624476 eV  dr2=1.57e-10  M=0.000 μB ∫|m|=0.000 μB
SCF converged after 17 iterations
Magnetization: 0.0000 μB (132.0000 up, 132.0000 down)
Absolute magnetization: 0.0000 μB (∫|ρ↑−ρ↓|, with the PAW one-centre terms)
E sigma→0 (E₀):  -118194.624476 eV

Our DFT code, spin-polarised r²SCAN, polymorph S8, seeded moments: parallel (some lines and columns)
Crystal: 28 atoms, lattice volume = 830.494 Å³
Starting moments: Σ|m| = 28 μB on 28 of 28 sites
SCF iter   1: F=-118188.972063 eV  dr2=1.41e1  M=0.000 μB ∫|m|=2.102 μB
SCF iter   2: F=-118191.873670 eV  dr2=6.90e0  M=0.000 μB ∫|m|=1.514 μB
SCF iter   9: F=-118194.484491 eV  dr2=2.21e-5  M=0.000 μB ∫|m|=0.088 μB
SCF iter  17: F=-118194.484759 eV  dr2=9.36e-12  M=0.000 μB ∫|m|=0.000 μB
SCF converged after 17 iterations
Magnetization: 0.0000 μB (132.0000 up, 132.0000 down)
Absolute magnetization: 0.0000 μB (∫|ρ↑−ρ↓|, with the PAW one-centre terms)
E sigma→0 (E₀):  -118194.484759 eV

Our DFT code, spin-polarised r²SCAN, polymorph S8, seeded moments: opposed 1 (some lines and columns)
Crystal: 28 atoms, lattice volume = 830.494 Å³
Starting moments: Σ|m| = 28 μB on 28 of 28 sites
SCF iter   1: F=-118188.582059 eV  dr2=1.42e1  M=0.000 μB ∫|m|=2.488 μB
SCF iter   2: F=-118191.713887 eV  dr2=6.90e0  M=0.000 μB ∫|m|=1.932 μB
SCF iter   9: F=-118194.484297 eV  dr2=1.31e-5  M=0.000 μB ∫|m|=0.099 μB
SCF iter  17: F=-118194.484759 eV  dr2=9.61e-12  M=0.000 μB ∫|m|=0.000 μB
SCF converged after 17 iterations
Magnetization: 0.0000 μB (132.0000 up, 132.0000 down)
Absolute magnetization: 0.0000 μB (∫|ρ↑−ρ↓|, with the PAW one-centre terms)
E sigma→0 (E₀):  -118194.484759 eV

Our DFT code, spin-polarised r²SCAN, polymorph S8, seeded moments: opposed 2 (some lines and columns)
Crystal: 28 atoms, lattice volume = 830.494 Å³
Starting moments: Σ|m| = 28 μB on 28 of 28 sites
SCF iter   1: F=-118188.616109 eV  dr2=1.42e1  M=0.000 μB ∫|m|=2.410 μB
SCF iter   2: F=-118191.743537 eV  dr2=6.89e0  M=0.000 μB ∫|m|=1.860 μB
SCF iter   9: F=-118194.484304 eV  dr2=1.25e-5  M=0.000 μB ∫|m|=0.102 μB
SCF iter  17: F=-118194.484759 eV  dr2=7.63e-12  M=0.000 μB ∫|m|=0.000 μB
SCF converged after 17 iterations
Magnetization: 0.0000 μB (132.0000 up, 132.0000 down)
Absolute magnetization: 0.0000 μB (∫|ρ↑−ρ↓|, with the PAW one-centre terms)
E sigma→0 (E₀):  -118194.484759 eV
